# A search for the easiest sulfiding for F1-1: Si3SnGeO9

Its self-consistent runs, the preliminary ones and those for corrections included. Energies and band edges depend on the cutoff and k-points, and different programs and functionals share no zero
| Program | Functional | Cutoff (eV) | Cell | Å³/atom | k-points | Energy (eV) | Pressure (GPa) | Largest force (eV/Å) |
| --- | --- | --- | --- | --- | --- | --- | --- | --- |
| VASP | r2scan+rvv10 (spin) | 500 | Ge2O4 | 9.317 | 24 | −61.27382 |  | 0.2154 |
| VASP | r2scan+rvv10 | 600 | Ge2O4 | 9.285 | 16 | −61.29690 | −0.192 | 0.0018 |
| VASP | r2scan+rvv10 | 600 | Ge2O4 | 9.285 | 72 | −61.30058 | 0.066 | 0.0069 |
| VASP | r2scan+rvv10 (spin) | 500 | Si3O6 | 12.652 | 13 | −88.07432 |  | 0.0494 |
| VASP | r2scan+rvv10 | 600 | Si3O6 | 12.206 | 7 | −88.09408 | −0.076 | 0.0245 |
| VASP | r2scan+rvv10 | 600 | Si3O6 | 12.206 | 27 | −88.09413 | −0.072 | 0.0242 |
| VASP | r2scan+rvv10 (spin) | 500 | Sn2O4 | 12.091 | 15 | −83.33456 |  | 0.0493 |
| VASP | r2scan+rvv10 | 600 | Sn2O4 | 12.022 | 12 | −83.33614 | −0.017 | 0.0026 |
| VASP | r2scan+rvv10 | 600 | Sn2O4 | 12.022 | 42 | −83.34061 | 0.068 | 0.0047 |
| VASP | r2scan+rvv10 | 600 | S1H2 | 650.000 | 1 | −14.82476 | −0.001 | 0.0001 |
| VASP | r2scan+rvv10 | 600 | S1H2 | 650.000 | 1 | −14.82476 | −0.001 | 0.0002 |
| VASP | r2scan+rvv10 | 600 | O1H2 | 650.000 | 1 | −15.06425 | −0.002 | 0.0013 |
| VASP | r2scan+rvv10 | 600 | O1H2 | 650.000 | 1 | −15.06427 | −0.002 | 0.0012 |
| VASP | r2scan+rvv10 (spin) | 500 | Sn4S4 | 25.515 | 10 | −132.72158 |  | 0.0252 |
| VASP | r2scan+rvv10 | 600 | Sn4S4 | 24.638 | 8 | −132.74426 | 0.029 | 0.0032 |
| VASP | r2scan+rvv10 | 600 | Sn4S4 | 24.638 | 27 | −132.76723 | 0.047 | 0.0609 |
